# A search under pressure: Ca9Ge4Kr5O27

DFT here is VASP in r²SCAN+rVV10.

S24 at 5 GPa, as DFT relaxed it:
P1; a 5.751, b 8.201, c 14.149, α 88.2, β 82.0, γ 86.7
Ca 0.536 0.969 0.762
Ca 0.840 0.278 0.572
Ca 0.147 0.899 0.643
Ca 0.829 0.957 0.442
Ca 0.816 0.597 0.845
Ca 0.336 0.443 0.708
Ca 0.365 0.616 0.481
Ca 0.319 0.247 0.933
Ca 0.825 0.936 0.968
Ge 0.939 0.171 0.803
Ge 0.746 0.704 0.602
Ge 0.342 0.199 0.539
Ge 0.316 0.686 0.876
Kr 0.774 0.365 0.033
Kr 0.209 0.196 0.284
Kr 0.232 0.493 0.115
Kr 0.683 0.738 0.143
Kr 0.134 0.816 0.254
O 0.282 0.981 0.068
O 0.395 0.160 0.659
O 0.010 0.745 0.526
O 0.290 0.725 0.754
O 0.667 0.135 0.873
O 0.148 0.048 0.856
O 0.062 0.522 0.372
O 0.505 0.827 0.370
O 0.881 0.105 0.694
O 0.700 0.421 0.257
O 0.042 0.700 0.945
O 0.026 0.369 0.809
O 0.525 0.458 0.311
O 0.121 0.081 0.506
O 0.612 0.192 0.467
O 0.730 0.099 0.199
O 0.084 0.073 0.059
O 0.450 0.483 0.866
O 0.719 0.082 0.285
O 0.682 0.720 0.375
O 0.469 0.074 0.057
O 0.199 0.398 0.555
O 0.632 0.514 0.595
O 0.544 0.800 0.906
O 0.813 0.755 0.713
O 0.532 0.840 0.561
O 0.898 0.450 0.414
Ca has 5 to 7 O at 2.21–2.67 Å; Ge has 4 O at 1.73–1.79 Å; O–O contacts of 1.21–1.35 Å.

VASP's OSZICAR for S24 at 5 GPa, and the stress from its OUTCAR, to which the script adds a correction for the finite basis (the Pulay stress):
       N       E                     dE             d eps       ncg     rms          rms(c)
DAV:   1    -0.455963943067E+03   -0.45596E+03   -0.30464E-05 11850   0.256E-02    0.412E-03
DAV:   2    -0.455963943737E+03   -0.67039E-06   -0.66133E-06 10940   0.196E-02    0.395E-03
DAV:   3    -0.455963944056E+03   -0.31910E-06   -0.32600E-06 10920   0.110E-02    0.485E-03
DAV:   4    -0.455963944300E+03   -0.24387E-06   -0.19655E-06 10900   0.104E-02    0.577E-03
DAV:   5    -0.455963944237E+03    0.63112E-07   -0.12099E-06 10660   0.886E-03
   1 F= -.45596394E+03 E0= -.45596394E+03  d E =-.209274E-18  mag=     8.0000
  in kB      47.75514    47.84562    47.87395    -0.10105     0.02888     0.03808
  external pressure =       47.82 kB  Pullay stress =        0.00 kB

S9 at 5 GPa, as DFT relaxed it:
P1; a 5.785, b 8.219, c 14.177, α 91.3, β 101.0, γ 91.4
Ca 0.706 0.031 0.238
Ca 0.530 0.349 0.420
Ca 0.185 0.964 0.356
Ca 0.658 0.024 0.553
Ca 0.378 0.656 0.154
Ca 0.950 0.503 0.291
Ca 0.097 0.689 0.515
Ca 0.746 0.298 0.054
Ca 0.252 0.998 0.032
Ge 0.276 0.241 0.203
Ge 0.618 0.768 0.393
Ge 0.064 0.265 0.461
Ge 0.845 0.747 0.122
Kr 0.192 0.425 0.965
Kr 0.658 0.605 0.894
Kr 0.631 0.279 0.743
Kr 0.110 0.519 0.726
Kr 0.493 0.891 0.732
O 0.702 0.024 0.928
O 0.935 0.223 0.338
O 0.414 0.810 0.469
O 0.955 0.789 0.246
O 0.474 0.198 0.125
O 0.014 0.143 0.143
O 0.490 0.584 0.623
O 0.010 0.880 0.632
O 0.420 0.151 0.307
O 0.191 0.815 0.880
O 0.068 0.766 0.057
O 0.266 0.447 0.229
O 0.006 0.840 0.827
O 0.315 0.148 0.496
O 0.842 0.255 0.527
O 0.138 0.155 0.790
O 0.899 0.118 0.939
O 0.737 0.541 0.128
O 0.116 0.160 0.703
O 0.833 0.773 0.613
O 0.514 0.116 0.934
O 0.191 0.461 0.449
O 0.740 0.577 0.403
O 0.589 0.860 0.090
O 0.465 0.819 0.280
O 0.859 0.904 0.433
O 0.622 0.508 0.583
Ca has 5 to 7 O at 2.18–2.60 Å; Ge has 4 O at 1.73–1.80 Å; O–O contacts of 1.21–1.35 Å.

VASP's OSZICAR for S9 at 5 GPa, and the stress from its OUTCAR, to which the script adds a correction for the finite basis (the Pulay stress):
       N       E                     dE             d eps       ncg     rms          rms(c)
DAV:   1     0.899483105319E+04    0.89948E+04   -0.13693E+05 17800   0.347E+03
DAV:   2     0.223593519941E+04   -0.67589E+04   -0.63175E+04 14456   0.146E+03
DAV:   3    -0.997351821017E+02   -0.23357E+04   -0.21962E+04 18224   0.545E+02
DAV:   4    -0.565358008689E+03   -0.46562E+03   -0.44323E+03 20624   0.282E+02
DAV:   5    -0.620107331325E+03   -0.54749E+02   -0.52574E+02 21240   0.110E+02
DAV:   6    -0.626040949305E+03   -0.59336E+01   -0.58337E+01 22584   0.327E+01    0.738E+01
DAV:   7    -0.473045695872E+03    0.15300E+03   -0.41566E+01 21384   0.608E+01    0.512E+01
DAV:   8    -0.462155362680E+03    0.10890E+02   -0.93396E+01 22968   0.382E+01    0.439E+01
DAV:   9    -0.459071890736E+03    0.30835E+01   -0.38317E+01 23760   0.283E+01    0.378E+01
DAV:  10    -0.459473372140E+03   -0.40148E+00   -0.50039E+00 20128   0.106E+01    0.357E+01
DAV:  11    -0.456817585985E+03    0.26558E+01   -0.34337E+00 21072   0.100E+01    0.260E+01
DAV:  12    -0.456633153302E+03    0.18443E+00   -0.56677E+00 20368   0.116E+01    0.907E+00
DAV:  13    -0.456454431979E+03    0.17872E+00   -0.10823E+00 22088   0.543E+00    0.480E+00
DAV:  14    -0.456342383489E+03    0.11205E+00   -0.45074E-01 20496   0.319E+00    0.358E+00
DAV:  15    -0.456181389841E+03    0.16099E+00   -0.18052E-01 21824   0.317E+00    0.211E+00
DAV:  16    -0.456048997743E+03    0.13239E+00   -0.32988E-01 22152   0.353E+00    0.122E+00
DAV:  17    -0.456025332352E+03    0.23665E-01   -0.19660E-01 21416   0.204E+00    0.138E+00
DAV:  18    -0.456023762289E+03    0.15701E-02   -0.24785E-02 20240   0.719E-01    0.124E+00
DAV:  19    -0.456008216557E+03    0.15546E-01   -0.11519E-02 20816   0.636E-01    0.110E+00
DAV:  20    -0.455975529032E+03    0.32688E-01   -0.60762E-02 19400   0.144E+00    0.891E-01
DAV:  21    -0.455975729554E+03   -0.20052E-03   -0.28878E-02 21184   0.723E-01    0.590E-01
DAV:  22    -0.455975770540E+03   -0.40986E-04   -0.47527E-03 22280   0.261E-01    0.445E-01
DAV:  23    -0.455974834709E+03    0.93583E-03   -0.24770E-03 20312   0.310E-01    0.261E-01
DAV:  24    -0.455974462713E+03    0.37200E-03   -0.28732E-03 21064   0.228E-01    0.171E-01
DAV:  25    -0.455974200109E+03    0.26260E-03   -0.65184E-04 19952   0.120E-01    0.130E-01
DAV:  26    -0.455974036830E+03    0.16328E-03   -0.16862E-04 16928   0.668E-02    0.113E-01
DAV:  27    -0.455973789874E+03    0.24696E-03   -0.41418E-04 17968   0.106E-01    0.529E-02
DAV:  28    -0.455973738959E+03    0.50915E-04   -0.34965E-04 18144   0.708E-02    0.332E-02
DAV:  29    -0.455973738075E+03    0.88365E-06   -0.55313E-05 13992   0.365E-02
   1 F= -.45597374E+03 E0= -.45597374E+03  d E =-.170287E-15  mag=     7.9998
  in kB      48.65070    48.61645    48.42446    -0.05279     0.11269    -0.01170
  external pressure =       48.56 kB  Pullay stress =        0.00 kB

S66 at 5 GPa, as DFT relaxed it:
P1; a 5.736, b 8.133, c 14.741, α 76.0, β 87.7, γ 88.9
Ca 0.905 0.179 0.753
Ca 0.161 0.550 0.579
Ca 0.486 0.149 0.631
Ca 0.115 0.296 0.436
Ca 0.194 0.778 0.829
Ca 0.691 0.673 0.699
Ca 0.655 0.934 0.474
Ca 0.775 0.376 0.937
Ca 0.253 0.064 0.958
Ge 0.325 0.371 0.791
Ge 0.069 0.974 0.591
Ge 0.659 0.498 0.534
Ge 0.705 0.849 0.865
Kr 0.761 0.645 0.080
Kr 0.254 0.788 0.144
Kr 0.756 0.864 0.259
Kr 0.271 0.463 0.026
Kr 0.244 0.802 0.374
O 0.014 0.389 0.228
O 0.754 0.412 0.650
O 0.313 0.047 0.516
O 0.648 0.940 0.746
O 0.083 0.299 0.867
O 0.558 0.255 0.849
O 0.263 0.120 0.204
O 0.733 0.195 0.368
O 0.242 0.314 0.691
O 0.595 0.499 0.305
O 0.445 0.842 0.929
O 0.344 0.589 0.762
O 0.390 0.464 0.304
O 0.422 0.389 0.505
O 0.910 0.519 0.463
O 0.748 0.050 0.059
O 0.557 0.150 0.049
O 0.820 0.646 0.858
O 0.943 0.142 0.055
O 0.925 0.102 0.368
O 0.871 0.314 0.196
O 0.516 0.685 0.552
O 0.951 0.785 0.581
O 0.945 0.954 0.894
O 0.157 0.979 0.701
O 0.847 0.125 0.553
O 0.423 0.176 0.237
Ca has 5 to 7 O at 2.17–2.67 Å; Ge has 4 O at 1.73–1.79 Å; O–O contacts of 1.21–1.35 Å.

VASP's OSZICAR for S66 at 5 GPa, and the stress from its OUTCAR, to which the script adds a correction for the finite basis (the Pulay stress):
       N       E                     dE             d eps       ncg     rms          rms(c)
DAV:   1     0.902032792015E+04    0.90203E+04   -0.13672E+05 17672   0.346E+03
DAV:   2     0.222789950148E+04   -0.67924E+04   -0.63649E+04 14544   0.145E+03
DAV:   3    -0.980647238910E+02   -0.23260E+04   -0.21894E+04 18144   0.543E+02
DAV:   4    -0.565816836719E+03   -0.46775E+03   -0.44562E+03 20680   0.281E+02
DAV:   5    -0.620552011801E+03   -0.54735E+02   -0.52513E+02 21120   0.110E+02
DAV:   6    -0.626799638832E+03   -0.62476E+01   -0.61151E+01 22576   0.332E+01    0.741E+01
DAV:   7    -0.472236099468E+03    0.15456E+03   -0.40810E+01 21368   0.607E+01    0.505E+01
DAV:   8    -0.458229431776E+03    0.14007E+02   -0.72710E+01 22624   0.417E+01    0.378E+01
DAV:   9    -0.458872337135E+03   -0.64291E+00   -0.20723E+01 22968   0.217E+01    0.362E+01
DAV:  10    -0.458738656071E+03    0.13368E+00   -0.19937E+00 21928   0.667E+00    0.292E+01
DAV:  11    -0.456798832233E+03    0.19398E+01   -0.58094E+00 19920   0.155E+01    0.878E+00
DAV:  12    -0.456559930244E+03    0.23890E+00   -0.10582E+00 20832   0.498E+00    0.219E+00
DAV:  13    -0.456440642745E+03    0.11929E+00   -0.36749E-01 22712   0.324E+00    0.243E+00
DAV:  14    -0.456237425224E+03    0.20322E+00   -0.14215E-01 20216   0.279E+00    0.204E+00
DAV:  15    -0.456029088632E+03    0.20834E+00   -0.24375E-01 21040   0.376E+00    0.108E+00
DAV:  16    -0.455982025307E+03    0.47063E-01   -0.24751E-01 21312   0.246E+00    0.625E-01
DAV:  17    -0.455972797840E+03    0.92275E-02   -0.78580E-02 20704   0.132E+00    0.450E-01
DAV:  18    -0.455969159474E+03    0.36384E-02   -0.13781E-02 21432   0.630E-01    0.369E-01
DAV:  19    -0.455968860005E+03    0.29947E-03   -0.78538E-03 21424   0.425E-01    0.186E-01
DAV:  20    -0.455968988346E+03   -0.12834E-03   -0.14052E-03 23264   0.201E-01    0.230E-01
DAV:  21    -0.455969015845E+03   -0.27499E-04   -0.37387E-04 20488   0.100E-01    0.101E-01
DAV:  22    -0.455969006035E+03    0.98100E-05   -0.17170E-04 17424   0.699E-02    0.780E-02
DAV:  23    -0.455969012991E+03   -0.69555E-05   -0.67128E-05 14720   0.516E-02
   1 F= -.45596901E+03 E0= -.45596901E+03  d E =-.112701E-10  mag=     8.0001
  in kB      48.71277    48.88401    48.91234    -0.06365    -0.01994    -0.03070
  external pressure =       48.84 kB  Pullay stress =        0.00 kB

Kr at 5 GPa, as DFT relaxed it:
P63/mmc; a 3.516, b 3.516, c 5.743, α 90.0, β 90.0, γ 120.0
Kr 2c 0.333 0.667 0.250
.

VASP's OSZICAR for Kr at 5 GPa, and the stress from its OUTCAR, to which the script adds a correction for the finite basis (the Pulay stress):
       N       E                     dE             d eps       ncg     rms          rms(c)
DAV:   1    -0.242740680556E+02   -0.24274E+02   -0.26527E-01  4176   0.242E+00    0.153E-01
DAV:   2    -0.242748872845E+02   -0.81923E-03   -0.49185E-03  6016   0.295E-01    0.947E-02
DAV:   3    -0.242752489539E+02   -0.36167E-03   -0.19870E-04  4800   0.747E-02    0.953E-03
DAV:   4    -0.242752566805E+02   -0.77267E-05   -0.45147E-06  5984   0.114E-02    0.312E-03
DAV:   5    -0.242752533585E+02    0.33221E-05   -0.17097E-06  4784   0.631E-03    0.304E-04
DAV:   6    -0.242752533715E+02   -0.13056E-07   -0.16538E-08  4656   0.525E-04
   1 F= -.24275253E+02 E0= -.24275253E+02  d E =-.295928E-13
  in kB      49.70370    49.70370    49.73422     0.00000    -0.00000     0.00000
  external pressure =       49.71 kB  Pullay stress =        0.00 kB

O at 5 GPa, as DFT relaxed it:
R-3m; a 2.917, b 2.917, c 10.124, α 90.0, β 90.0, γ 120.0
O 6c 0.333 0.667 0.226
O–O contacts of 1.21 Å.

VASP's OSZICAR for O at 5 GPa, and the stress from its OUTCAR, to which the script adds a correction for the finite basis (the Pulay stress):
       N       E                     dE             d eps       ncg     rms          rms(c)
DAV:   1     0.119724462143E+03    0.11972E+03   -0.67294E+03 35179   0.714E+02
DAV:   2    -0.842906814915E+01   -0.12815E+03   -0.10817E+03 40285   0.334E+02
DAV:   3    -0.157150885466E+02   -0.72860E+01   -0.71599E+01 51508   0.809E+01
DAV:   4    -0.158229371987E+02   -0.10785E+00   -0.10776E+00 45671   0.119E+01
DAV:   5    -0.158252629990E+02   -0.23258E-02   -0.23255E-02 50176   0.192E+00
DAV:   6    -0.158253253612E+02   -0.62362E-04   -0.62359E-04 46983   0.309E-01    0.593E+00
DAV:   7    -0.114485456657E+02    0.43768E+01   -0.71983E-01 45327   0.126E+01    0.424E+00
DAV:   8    -0.115428686361E+02   -0.94323E-01   -0.25580E-01 54140   0.529E+00    0.212E+00
DAV:   9    -0.115107183507E+02    0.32150E-01   -0.12030E-01 52242   0.345E+00    0.102E+00
DAV:  10    -0.115322056357E+02   -0.21487E-01   -0.29509E-02 46630   0.205E+00    0.332E-01
DAV:  11    -0.115329425000E+02   -0.73686E-03   -0.23268E-03 49334   0.533E-01    0.127E-01
DAV:  12    -0.115329859842E+02   -0.43484E-04   -0.29875E-04 45722   0.224E-01    0.708E-02
DAV:  13    -0.115331107699E+02   -0.12479E-03   -0.12254E-04 42263   0.114E-01    0.131E-02
DAV:  14    -0.115331131979E+02   -0.24280E-05   -0.69753E-06 51925   0.234E-02    0.739E-03
DAV:  15    -0.115331139610E+02   -0.76306E-06   -0.51534E-06 49063   0.241E-02    0.456E-03
DAV:  16    -0.115331137202E+02    0.24080E-06   -0.52747E-07 37766   0.749E-03
   1 F= -.11533114E+02 E0= -.11533114E+02  d E =-.739030E-17  mag=     2.0000
  in kB      44.95122    44.95122    45.24020    -0.00000     0.00000     0.00000
  external pressure =       45.05 kB  Pullay stress =        0.00 kB

CaO2 at 5 GPa, as DFT relaxed it:
C2/c; a 6.966, b 3.487, c 6.562, α 90.0, β 118.9, γ 90.0
Ca 4e 0.000 0.342 0.750
O 8f 0.666 0.656 0.522
Ca has 8 O at 2.34–2.38 Å; O–O contacts of 1.49 Å.

VASP's OSZICAR for CaO2 at 5 GPa, and the stress from its OUTCAR, to which the script adds a correction for the finite basis (the Pulay stress):
       N       E                     dE             d eps       ncg     rms          rms(c)
DAV:   1    -0.598623865121E+02   -0.59862E+02   -0.25162E+00 11028   0.208E+01    0.245E+00
DAV:   2    -0.597683189221E+02    0.94068E-01   -0.20799E-01 12164   0.641E+00    0.878E-01
DAV:   3    -0.597695052895E+02   -0.11864E-02   -0.43138E-02 12112   0.185E+00    0.352E-01
DAV:   4    -0.597696446757E+02   -0.13939E-03   -0.51356E-03 14000   0.873E-01    0.420E-01
DAV:   5    -0.597696042588E+02    0.40417E-04   -0.37157E-04 11776   0.201E-01    0.322E-01
DAV:   6    -0.597692984323E+02    0.30583E-03   -0.11429E-03 13568   0.380E-01    0.730E-02
DAV:   7    -0.597693045062E+02   -0.60739E-05   -0.86148E-05 11096   0.837E-02    0.410E-02
DAV:   8    -0.597693030431E+02    0.14631E-05   -0.31768E-06  7136   0.271E-02
   1 F= -.59769303E+02 E0= -.59769303E+02  d E =-.253418E-12
  in kB      49.82988    49.13328    49.37939    -0.00000     0.00000    -0.05611
  external pressure =       49.45 kB  Pullay stress =        0.00 kB
